# HSE06 under pressure for F2-1: FeCuNiO3

Its self-consistent runs, the preliminary ones and those for corrections included. Energies and band edges depend on the program, functional, cutoff and k-points. A gap that is reported also takes in k-points off these meshes
| Program | Functional | Cutoff (eV) | Cell | Å³/atom | k-points | Energy (eV) | Band edges on its mesh (eV) | Pressure (GPa) | Largest force (eV/Å) |
| --- | --- | --- | --- | --- | --- | --- | --- | --- | --- |
| Our DFT code | r2scan+rvv10 (spin) | 500 | Cu4Ni4Fe4O12 | 10.490 | 92 | −74655.41482 | 11.8370 12.6481 | −1.984 | 0.0020 |
| Our DFT code | r2scan+rvv10 (spin) | 500 | Cu4Ni4Fe4O12 | 10.595 | 92 | −74655.36929 | 11.6563 12.4749 | −3.504 | 0.0022 |
| Our DFT code | r2scan+rvv10 (spin) | 500 | Cu4Ni4Fe4O12 | 10.595 | 92 | −74655.37800 | 11.6417 12.4615 | −3.534 | 0.0011 |
| Our DFT code | r2scan+rvv10 (spin) | 500 | Cu4Ni4Fe4O12 | 10.595 | 92 | −74655.33770 | 11.6474 12.4569 | −4.110 | 0.0009 |
| Our DFT code | r2scan+rvv10 (spin) | 500 | Cu4Ni4Fe4O12 | 10.490 | 92 | −74655.41036 | 11.8368 12.6461 | −2.012 | 0.0024 |
| Our DFT code | r2scan+rvv10 (spin) | 500 | Cu4Ni4Fe4O12 | 10.490 | 92 | −74655.40890 | 11.8351 12.6435 | −2.000 | 0.0018 |
| Our DFT code | r2scan+rvv10 (spin) | 500 | Cu4Ni4Fe4O12 | 10.490 | 92 | −74655.38745 | 11.8585 12.6433 | −1.960 | 0.0021 |
| Our DFT code | r2scan+rvv10 (spin) | 500 | Cu4Ni4Fe4O12 | 10.282 | 92 | −74655.41572 | 12.2179 13.0157 | 1.462 | 0.0027 |
| Our DFT code | r2scan+rvv10 (spin) | 500 | Cu4Ni4Fe4O12 | 10.702 | 92 | −74655.30922 | 11.4641 12.2878 | −5.143 | 0.0007 |
| Our DFT code | hse06 (spin) | 500 | Cu4Ni4Fe4O12 | 10.490 | 10 | −74571.80234 | 11.3393 13.3310 |  |  |
| Our DFT code | r2scan+rvv10 (spin) | 500 | Cu4Ni4Fe4O12 | 10.282 | 92 | −74655.41572 | 12.2179 13.0157 |  |  |
| Our DFT code | r2scan+rvv10 (spin) | 500 | Cu4Ni4Fe4O12 | 10.490 | 92 | −74655.41482 | 11.8370 12.6481 |  |  |
| Our DFT code | r2scan+rvv10 (spin) | 500 | Cu4Ni4Fe4O12 | 10.702 | 92 | −74655.30922 | 11.4642 12.2878 |  |  |
| Our DFT code | hse06 (spin) | 500 | Cu4Ni4Fe4O12 | 10.282 | 10 | −74571.72292 | 11.6153 13.7181 |  |  |
| Our DFT code | hse06 (spin) | 500 | Cu4Ni4Fe4O12 | 10.490 | 10 | −74571.85928 | 11.2439 13.3458 |  |  |
| Our DFT code | hse06 (spin) | 500 | Cu4Ni4Fe4O12 | 10.702 | 10 | −74571.88810 | 10.8803 12.9814 |  |  |
